# Phonons of S7 in DFT: CsPoF3

Calculated with VASP (r²SCAN+rVV10) and phonopy.

## The displacements

| Run | Atom | Displacement (Å) | Energy above the undisplaced cell (meV) | Restoring force over displacement (eV/Å²) | Electronic steps |
| --- | --- | --- | --- | --- | --- |
| 1 | F 1 | −0.0200 −0.0002 −0.0003 | 1.27 | 6.638 | 13 |
| 2 | F 1 | 0.0101 −0.0065 −0.0160 | 0.89 | 3.902 | 14 |
| 3 | F 1 | 0.0003 −0.0200 −0.0006 | 1.48 | 6.393 | 13 |
| 4 | F 5 | −0.0200 −0.0002 −0.0003 | 1.35 | 6.387 | 14 |
| 5 | F 5 | 0.0101 −0.0065 −0.0160 | 0.67 | 3.498 | 13 |
| 6 | F 5 | 0.0003 −0.0200 −0.0006 | 1.32 | 6.039 | 13 |
| 7 | F 9 | −0.0200 −0.0002 −0.0003 | 1.34 | 6.522 | 14 |
| 8 | F 9 | 0.0101 −0.0065 −0.0160 | 0.32 | 1.504 | 13 |
| 9 | F 9 | 0.0003 −0.0200 −0.0006 | 1.26 | 6.082 | 14 |
| 10 | F 13 | −0.0200 −0.0002 −0.0003 | 1.56 | 7.079 | 13 |
| 11 | F 13 | 0.0101 −0.0065 −0.0160 | 0.74 | 4.336 | 13 |
| 12 | F 13 | 0.0003 −0.0200 −0.0006 | 1.36 | 6.755 | 14 |
| 13 | F 17 | −0.0200 −0.0002 −0.0003 | 1.23 | 6.019 | 13 |
| 14 | F 17 | 0.0101 −0.0065 −0.0160 | 0.50 | 2.606 | 13 |
| 15 | F 17 | 0.0003 −0.0200 −0.0006 | 1.52 | 6.911 | 13 |
| 16 | F 21 | −0.0200 −0.0002 −0.0003 | 1.34 | 6.417 | 14 |
| 17 | F 21 | 0.0101 −0.0065 −0.0160 | 0.45 | 2.031 | 13 |
| 18 | F 21 | 0.0003 −0.0200 −0.0006 | 1.38 | 6.718 | 14 |
| 19 | F 25 | −0.0200 −0.0002 −0.0003 | 0.53 | 2.550 | 13 |
| 20 | F 25 | 0.0101 −0.0065 −0.0160 | 1.77 | 7.294 | 13 |
| 21 | F 25 | 0.0003 −0.0200 −0.0006 | 0.60 | 2.309 | 13 |
| 22 | F 29 | −0.0200 −0.0002 −0.0003 | 1.37 | 6.853 | 14 |
| 23 | F 29 | 0.0101 −0.0065 −0.0160 | 1.45 | 6.953 | 13 |
| 24 | F 29 | 0.0003 −0.0200 −0.0006 | 1.40 | 7.181 | 13 |
| 25 | F 33 | −0.0200 −0.0002 −0.0003 | 0.49 | 1.823 | 14 |
| 26 | F 33 | 0.0101 −0.0065 −0.0160 | −0.27 | 1.611 | 14 |
| 27 | F 33 | 0.0003 −0.0200 −0.0006 | 0.55 | 5.868 | 13 |
| 28 | F 37 | −0.0200 −0.0002 −0.0003 | 0.61 | 2.699 | 13 |
| 29 | F 37 | 0.0101 −0.0065 −0.0160 | 0.49 | 3.088 | 14 |
| 30 | F 37 | 0.0003 −0.0200 −0.0006 | 1.60 | 8.920 | 13 |
| 31 | F 41 | −0.0200 −0.0002 −0.0003 | 0.50 | 3.009 | 13 |
| 32 | F 41 | 0.0101 −0.0065 −0.0160 | 1.78 | 10.115 | 13 |
| 33 | F 41 | 0.0003 −0.0200 −0.0006 | 0.39 | 2.856 | 13 |
| 34 | F 45 | −0.0200 −0.0002 −0.0003 | 1.07 | 5.318 | 14 |
| 35 | F 45 | 0.0101 −0.0065 −0.0160 | 1.14 | 5.479 | 13 |
| 36 | F 45 | 0.0003 −0.0200 −0.0006 | 1.16 | 5.624 | 14 |
| 37 | Cs 49 | −0.0200 −0.0002 −0.0003 | 0.48 | 2.573 | 13 |
| 38 | Cs 49 | 0.0101 −0.0065 −0.0160 | 0.53 | 2.443 | 14 |
| 39 | Cs 49 | 0.0003 −0.0200 −0.0006 | 0.53 | 2.312 | 13 |
| 40 | Cs 53 | −0.0200 −0.0002 −0.0003 | 0.54 | 2.601 | 13 |
| 41 | Cs 53 | 0.0101 −0.0065 −0.0160 | 0.47 | 2.677 | 13 |
| 42 | Cs 53 | 0.0003 −0.0200 −0.0006 | 0.38 | 2.273 | 13 |
| 43 | Cs 57 | −0.0200 −0.0002 −0.0003 | 0.41 | 2.176 | 13 |
| 44 | Cs 57 | 0.0101 −0.0065 −0.0160 | 0.42 | 2.241 | 13 |
| 45 | Cs 57 | 0.0003 −0.0200 −0.0006 | 0.33 | 2.782 | 13 |
| 46 | Cs 61 | −0.0200 −0.0002 −0.0003 | 0.45 | 2.056 | 14 |
| 47 | Cs 61 | 0.0101 −0.0065 −0.0160 | 0.48 | 2.506 | 13 |
| 48 | Cs 61 | 0.0003 −0.0200 −0.0006 | 0.63 | 2.905 | 13 |
| 49 | Po 65 | −0.0200 −0.0002 −0.0003 | 2.72 | 9.053 | 13 |
| 50 | Po 65 | 0.0101 −0.0065 −0.0160 | 0.98 | 6.926 | 13 |
| 51 | Po 65 | 0.0003 −0.0200 −0.0006 | 2.48 | 12.647 | 14 |
| 52 | Po 69 | −0.0200 −0.0002 −0.0003 | 0.17 | 5.820 | 13 |
| 53 | Po 69 | 0.0101 −0.0065 −0.0160 | 2.36 | 6.124 | 13 |
| 54 | Po 69 | 0.0003 −0.0200 −0.0006 | 1.39 | 3.474 | 14 |
| 55 | Po 73 | −0.0200 −0.0002 −0.0003 | 4.51 | 23.997 | 14 |
| 56 | Po 73 | 0.0101 −0.0065 −0.0160 | 3.91 | 20.681 | 13 |
| 57 | Po 73 | 0.0003 −0.0200 −0.0006 | 4.81 | 24.474 | 13 |
| 58 | Po 77 | −0.0200 −0.0002 −0.0003 | 4.95 | 24.194 | 13 |
| 59 | Po 77 | 0.0101 −0.0065 −0.0160 | 4.63 | 22.841 | 13 |
| 60 | Po 77 | 0.0003 −0.0200 −0.0006 | 5.01 | 25.444 | 13 |
| 61 | F 1 | 0.0200 0.0002 0.0003 | 1.34 | 6.381 | 13 |
| 62 | F 1 | −0.0101 0.0065 0.0160 | 0.65 | 3.854 | 13 |
| 63 | F 1 | −0.0003 0.0200 0.0006 | 1.17 | 6.805 | 12 |
| 64 | F 5 | 0.0200 0.0002 0.0003 | 1.28 | 6.731 | 13 |
| 65 | F 5 | −0.0101 0.0065 0.0160 | 0.74 | 3.581 | 12 |
| 66 | F 5 | −0.0003 0.0200 0.0006 | 1.17 | 6.368 | 13 |
| 67 | F 9 | 0.0200 0.0002 0.0003 | 1.35 | 6.913 | 14 |
| 68 | F 9 | −0.0101 0.0065 0.0160 | 0.28 | 1.441 | 12 |
| 69 | F 9 | −0.0003 0.0200 0.0006 | 1.21 | 6.321 | 13 |
| 70 | F 13 | 0.0200 0.0002 0.0003 | 1.36 | 7.475 | 13 |
| 71 | F 13 | −0.0101 0.0065 0.0160 | 0.97 | 4.217 | 13 |
| 72 | F 13 | −0.0003 0.0200 0.0006 | 1.29 | 6.488 | 13 |
| 73 | F 17 | 0.0200 0.0002 0.0003 | 1.13 | 5.787 | 13 |
| 74 | F 17 | −0.0101 0.0065 0.0160 | 0.52 | 2.560 | 13 |
| 75 | F 17 | −0.0003 0.0200 0.0006 | 1.17 | 6.517 | 13 |
| 76 | F 21 | 0.0200 0.0002 0.0003 | 1.18 | 6.161 | 13 |
| 77 | F 21 | −0.0101 0.0065 0.0160 | 0.36 | 2.048 | 14 |
| 78 | F 21 | −0.0003 0.0200 0.0006 | 1.22 | 6.253 | 13 |
| 79 | F 25 | 0.0200 0.0002 0.0003 | 0.47 | 2.444 | 14 |
| 80 | F 25 | −0.0101 0.0065 0.0160 | 1.28 | 7.946 | 13 |
| 81 | F 25 | −0.0003 0.0200 0.0006 | 0.34 | 2.363 | 13 |
| 82 | F 29 | 0.0200 0.0002 0.0003 | 1.42 | 7.122 | 13 |
| 83 | F 29 | −0.0101 0.0065 0.0160 | 1.28 | 6.673 | 14 |
| 84 | F 29 | −0.0003 0.0200 0.0006 | 1.39 | 6.779 | 13 |
| 85 | F 33 | 0.0200 0.0002 0.0003 | 0.22 | 1.740 | 13 |
| 86 | F 33 | −0.0101 0.0065 0.0160 | 0.92 | 1.664 | 14 |
| 87 | F 33 | −0.0003 0.0200 0.0006 | 1.72 | 5.414 | 14 |
| 88 | F 37 | 0.0200 0.0002 0.0003 | 0.51 | 2.768 | 13 |
| 89 | F 37 | −0.0101 0.0065 0.0160 | 0.71 | 2.888 | 14 |
| 90 | F 37 | −0.0003 0.0200 0.0006 | 2.12 | 9.597 | 13 |
| 91 | F 41 | 0.0200 0.0002 0.0003 | 0.70 | 3.007 | 13 |
| 92 | F 41 | −0.0101 0.0065 0.0160 | 2.11 | 9.372 | 13 |
| 93 | F 41 | −0.0003 0.0200 0.0006 | 0.75 | 2.902 | 13 |
| 94 | F 45 | 0.0200 0.0002 0.0003 | 1.02 | 5.130 | 13 |
| 95 | F 45 | −0.0101 0.0065 0.0160 | 1.09 | 5.692 | 12 |
| 96 | F 45 | −0.0003 0.0200 0.0006 | 1.16 | 5.899 | 13 |
| 97 | Cs 49 | 0.0200 0.0002 0.0003 | 0.55 | 2.557 | 14 |
| 98 | Cs 49 | −0.0101 0.0065 0.0160 | 0.43 | 2.385 | 14 |
| 99 | Cs 49 | −0.0003 0.0200 0.0006 | 0.41 | 2.325 | 13 |
| 100 | Cs 53 | 0.0200 0.0002 0.0003 | 0.50 | 2.621 | 13 |
| 101 | Cs 53 | −0.0101 0.0065 0.0160 | 0.60 | 2.698 | 13 |
| 102 | Cs 53 | −0.0003 0.0200 0.0006 | 0.53 | 2.258 | 13 |
| 103 | Cs 57 | 0.0200 0.0002 0.0003 | 0.46 | 2.171 | 13 |
| 104 | Cs 57 | −0.0101 0.0065 0.0160 | 0.48 | 2.291 | 13 |
| 105 | Cs 57 | −0.0003 0.0200 0.0006 | 0.79 | 2.772 | 14 |
| 106 | Cs 61 | 0.0200 0.0002 0.0003 | 0.38 | 2.046 | 13 |
| 107 | Cs 61 | −0.0101 0.0065 0.0160 | 0.53 | 2.504 | 12 |
| 108 | Cs 61 | −0.0003 0.0200 0.0006 | 0.54 | 2.907 | 13 |
| 109 | Po 65 | 0.0200 0.0002 0.0003 | 0.85 | 8.721 | 13 |
| 110 | Po 65 | −0.0101 0.0065 0.0160 | 1.81 | 7.011 | 13 |
| 111 | Po 65 | −0.0003 0.0200 0.0006 | 2.49 | 12.202 | 13 |
| 112 | Po 69 | 0.0200 0.0002 0.0003 | 2.24 | 6.171 | 13 |
| 113 | Po 69 | −0.0101 0.0065 0.0160 | 0.06 | 5.977 | 14 |
| 114 | Po 69 | −0.0003 0.0200 0.0006 | 0.00 | 3.474 | 13 |
| 115 | Po 73 | 0.0200 0.0002 0.0003 | 5.06 | 23.819 | 13 |
| 116 | Po 73 | −0.0101 0.0065 0.0160 | 4.23 | 20.026 | 13 |
| 117 | Po 73 | −0.0003 0.0200 0.0006 | 4.98 | 24.475 | 14 |
| 118 | Po 77 | 0.0200 0.0002 0.0003 | 4.73 | 24.196 | 13 |
| 119 | Po 77 | −0.0101 0.0065 0.0160 | 4.69 | 23.763 | 13 |
| 120 | Po 77 | −0.0003 0.0200 0.0006 | 5.21 | 25.635 | 14 |

## The run that the report quotes

```
DAV:   8    -0.168833201017E+04    0.28511E-03   -0.54778E-04  1496   0.767E-02    0.432E-02
DAV:   9    -0.168833194110E+04    0.69073E-04   -0.21471E-04  1464   0.633E-02    0.471E-02
DAV:  10    -0.168833191588E+04    0.25212E-04   -0.16040E-04  1432   0.424E-02    0.211E-02
DAV:  11    -0.168833191732E+04   -0.14382E-05   -0.10685E-04  1232   0.489E-02    0.133E-02
DAV:  12    -0.168833191132E+04    0.59985E-05   -0.20022E-05   976   0.312E-02    0.517E-03
DAV:  13    -0.168833191402E+04   -0.26946E-05   -0.11873E-05   928   0.104E-02    0.261E-03
DAV:  14    -0.168833191500E+04   -0.98314E-06   -0.19849E-06   624   0.881E-03
   1 F= -.16883319E+04 E0= -.16883319E+04  d E =-.831042E-36
```

```
  FREE ENERGIE OF THE ION-ELECTRON SYSTEM (eV)
  ---------------------------------------------------
  free  energy   TOTEN  =     -1688.33191500 eV

  energy  without entropy=    -1688.33191500  energy(sigma->0) =    -1688.33191500
 POSITION                                       TOTAL-FORCE (eV/Angst)
 -----------------------------------------------------------------------------------
     -5.05077     -4.31375     -4.73587        -0.006305      0.012670      0.001283
      1.48119     -4.24008     -4.62527        -0.068258      0.109320     -0.031428
     -4.95614    -11.37874     -4.95465        -0.000028      0.005600      0.001783
      1.57582    -11.30507     -4.84405        -0.000089      0.000729      0.003423
     -1.42053     -4.20932     -4.53142         0.056182      0.097213     -0.031347
     -7.95249     -4.28299     -4.64203         0.001918      0.010461      0.003386
     -1.32590    -11.27431     -4.75020        -0.003322     -0.000740      0.005745
     -7.85786    -11.34798     -4.86081        -0.003251      0.003824      0.004028
     -4.80289     -0.80969     -0.55542         0.004363      0.003287     -0.000727
    -11.33485     -0.88336     -0.66602        -0.001166      0.000588     -0.003122
     -4.70826     -7.87468     -0.77420         0.000984      0.000217      0.000495
    -11.24022     -7.94835     -0.88480         0.004319      0.001318      0.002048
     -4.70745     -4.98035     -1.05102         0.005331      0.002360     -0.003746
    -11.23941     -5.05403     -1.16162         0.008730      0.001484     -0.000705
     -4.61282    -12.04534     -1.26980         0.007438      0.000097     -0.004861
    -11.14478    -12.11902     -1.38040         0.001808      0.001363     -0.008593
     -1.81316     -4.83835     -1.12459         0.001084      0.006790     -0.001449
     -8.34512     -4.91202     -1.23519         0.004307      0.007922     -0.005118
     -1.71852    -11.90334     -1.34337         0.006510      0.005305     -0.008297
     -8.25049    -11.97701     -1.45397         0.002376      0.006791     -0.007381
     -4.87167    -15.42150     -5.28128         0.007099      0.006521      0.004461
      1.66030    -15.34782     -5.17067         0.072554      0.110590      0.030198
     -4.96630     -8.35651     -5.06250         0.001112     -0.000492      0.003980
      1.56566     -8.28283     -4.95189         0.000728     -0.004990      0.002315
     -3.20197    -13.57666     -2.95274         0.003305      0.005590      0.010575
     -9.73393    -13.65033     -3.06335        -0.002934      0.005205      0.008466
     -3.29660     -6.51167     -2.73396        -0.001632      0.005008      0.021515
     -9.82857     -6.58534     -2.84457         0.003490      0.005164      0.022124
     -1.28232    -15.42502     -5.19974        -0.083733      0.113321      0.032047
     -7.81428    -15.49870     -5.31035        -0.005280      0.002949      0.004139
     -1.37695     -8.36003     -4.98096         0.001891     -0.008167      0.002380
     -7.90892     -8.43371     -5.09157         0.001495     -0.004078      0.003878
     -6.10551    -16.02164     -7.99992         0.005890     -0.028961     -0.020133
      0.42645    -15.94796     -7.88931         0.014030      0.004256     -0.011754
     -6.20015     -8.95665     -7.78114         0.007093     -0.030528     -0.020406
      0.33182     -8.88297     -7.67053         0.006321     -0.032852     -0.020257
     -1.51777    -12.85775     -8.65696         0.000444     -0.014448     -0.001254
      5.01419    -12.78408     -8.54635        -0.000187     -0.011470     -0.001677
     -1.61240     -5.79276     -8.43818         0.002670     -0.006825     -0.005722
      4.91956     -5.71909     -8.32757         0.002369     -0.007638     -0.004647
     -6.48281     -2.70168     -3.11743        -0.004621     -0.007072     -0.012428
      0.04915     -2.62801     -3.00683        -0.004064      0.039538     -0.001149
     -6.38818     -9.76667     -3.33621        -0.004596     -0.009258     -0.012015
      0.14378     -9.69300     -3.22561        -0.004619     -0.012133     -0.013324
     -1.79885     -0.84854     -0.79332         0.003190      0.000888     -0.001505
     -8.33081     -0.92221     -0.90393        -0.001491      0.000264     -0.000187
     -1.70422     -7.91353     -1.01210        -0.002652     -0.000028      0.004744
     -8.23618     -7.98720     -1.12271         0.000875     -0.000343      0.002863
     -3.30768     -2.71948     -2.70934        -0.003260     -0.009984      0.000913
     -9.83964     -2.79315     -2.81995        -0.000101     -0.009417      0.001650
     -3.21305     -9.78447     -2.92812        -0.002120      0.006113      0.000326
     -9.74501     -9.85814     -3.03873        -0.002371      0.005813      0.000520
      0.17610    -13.47962     -3.17063         0.000577      0.014659      0.016717
     -6.35586    -13.55329     -3.28124         0.000365     -0.003245     -0.000219
      0.08147     -6.41463     -2.95185         0.000768      0.013811     -0.016138
     -6.45050     -6.48830     -3.06246         0.000974     -0.003094     -0.002586
     -3.05147    -13.30832     -6.14681        -0.011296     -0.001369     -0.001139
      3.48049    -13.23464     -6.03620         0.009635     -0.001522     -0.001277
     -3.14610     -6.24333     -5.92803         0.006669     -0.003921      0.006712
      3.38586     -6.16965     -5.81742        -0.010806     -0.004270      0.007196
      0.12517    -14.40764    -10.50881         0.000845      0.001890     -0.004983
     -6.40679    -14.48131    -10.61941         0.001633      0.003359     -0.001755
      0.03054     -7.34265    -10.29003         0.000963      0.002438     -0.000662
     -6.50142     -7.41632    -10.40063         0.001438     -0.000620     -0.000863
     -0.74864     -3.83201     -8.15590         0.035495     -0.019369      0.006187
     -7.28061     -3.90568     -8.26651         0.044639     -0.000613      0.004453
     -0.65401    -10.89700     -8.37468         0.047837      0.004227      0.002792
     -7.18597    -10.97067     -8.48529         0.046756      0.000855      0.002906
     -3.23696    -16.82207     -8.36286        -0.051464      0.033268      0.021311
      3.29501    -16.74840     -8.25225        -0.045729      0.030500      0.018881
     -3.33159     -9.75708     -8.14408        -0.051721      0.032840      0.026736
      3.20037     -9.68341     -8.03347        -0.051948      0.033040      0.026659
     -3.19040     -6.38588     -0.63270        -0.008021     -0.003409     -0.029159
     -9.72236     -6.45956     -0.74331        -0.019471     -0.004116     -0.029265
     -3.09576    -13.45087     -0.85148        -0.020795     -0.002078     -0.009779
     -9.62773    -13.52455     -0.96209        -0.001770     -0.000901     -0.003478
      0.02917     -2.72823     -5.07085         0.022953     -0.516667     -0.002881
     -6.50252     -2.82189     -5.18207         0.006950     -0.016634      0.006169
      0.12407     -9.81320     -5.29025         0.005628      0.018142      0.006155
     -6.40789     -9.88688     -5.40085         0.005066      0.003670      0.005259
 -----------------------------------------------------------------------------------
    total drift:                                0.005314     -0.005513      0.003724
```

## Frequencies at the wave vectors that the supercell holds, in THz

(0.500, 0.500, 0.000): 0.02i 0.74 0.81 0.95 1.01 1.05 1.16 1.26 1.28 1.45 1.48 1.53 1.60 1.66 1.79 1.91 2.11 2.22 2.43 2.45 2.56 2.64 2.78 2.81 2.97 3.07 3.12 3.22 3.36 3.51 3.89 4.00 4.06 4.12 4.37 4.54 4.88 5.03 5.36 5.65 5.78 5.89 6.11 6.31 6.89 7.32 7.89 8.23 9.29 11.17 11.49 11.87 12.09 12.17 12.39 13.00 13.44 13.56 13.90 14.42

(0.000, 0.500, 0.500): 0.39 0.66 0.76 0.93 0.94 1.06 1.19 1.40 1.54 1.62 1.64 1.73 1.73 1.82 1.96 2.08 2.18 2.22 2.25 2.45 2.48 2.60 2.68 2.72 2.85 2.94 3.07 3.20 3.32 3.50 3.64 3.87 3.92 4.08 4.41 4.58 4.83 4.90 5.32 5.69 5.93 6.07 6.11 6.46 6.92 7.48 7.62 8.14 9.17 11.02 11.55 11.77 12.07 12.52 12.86 13.02 13.26 13.58 14.06 14.89

(0.500, 0.000, 0.500): 0.41 0.65 0.79 0.90 1.05 1.13 1.22 1.26 1.39 1.46 1.68 1.72 1.85 1.93 2.00 2.04 2.16 2.21 2.31 2.39 2.47 2.49 2.72 2.75 2.86 2.98 3.08 3.18 3.38 3.51 3.94 4.06 4.15 4.17 4.22 4.35 4.85 4.98 5.32 5.78 5.87 6.09 6.15 6.35 6.88 7.55 7.61 8.21 9.02 11.06 11.51 11.70 11.99 12.30 12.90 13.03 13.16 13.47 14.06 14.57

Further known sources of error: the phonons' missing dipole–dipole term.
